# A test for a moment under strain for S24: TiMn2Se4O2

Its self-consistent runs, the preliminary ones and those for corrections included. Energies and band edges depend on the cutoff and k-points, and different programs and functionals share no zero
| Program | Functional | Cutoff (eV) | Cell | Å³/atom | k-points | Energy (eV) | Pressure (GPa) | Largest force (eV/Å) |
| --- | --- | --- | --- | --- | --- | --- | --- | --- |
| Our DFT code | r2scan+rvv10 (spin) | 420 | Mn8Ti4O8Se16 | 20.213 | 15 | −133444.94384 | −0.332 | 0.1916 |
| Our DFT code | r2scan+rvv10 (spin) | 420 | Mn4Ti2O4Se8 | 20.213 | 30 | −66722.40063 | −0.084 | 0.0362 |
| Our DFT code | r2scan+rvv10 (spin) | 420 | Mn4Ti2O4Se8 | 20.213 | 30 | −66722.41651 | −0.421 | 0.2234 |
| Our DFT code | r2scan+rvv10 (spin) | 420 | Mn4Ti2O4Se8 | 20.213 | 30 | −66722.41358 | −0.335 | 0.3029 |
| Our DFT code | r2scan+rvv10 (spin) | 420 | Mn4Ti2O4Se8 | 20.213 | 30 | −66722.40183 | −0.307 | 0.2737 |
| Our DFT code | r2scan+rvv10 (spin) | 420 | Mn8Ti4O8Se16 | 20.213 | 18 | −133444.79626 | −0.458 | 0.1939 |
| Our DFT code | r2scan+rvv10 (spin) | 420 | Mn8Ti4O8Se16 | 20.213 | 18 | −133444.83566 | −0.504 | 0.1993 |
| Our DFT code | r2scan+rvv10 (spin) | 420 | Mn4Ti2O4Se8 | 20.213 | 30 | −66722.45136 | −0.491 | 0.2422 |
| Our DFT code | r2scan+rvv10 (spin) | 420 | Mn8Ti4O8Se16 | 20.213 | 18 | −133444.91325 | −0.494 | 0.2081 |
| Our DFT code | r2scan+rvv10 (spin) | 420 | Mn8Ti4O8Se16 | 20.213 | 18 | −133444.97017 | −0.554 | 0.2113 |
| Our DFT code | r2scan+rvv10 (spin) | 500 | Mn8Ti4O8Se16 | 20.213 | 34 | −133445.05166 | −0.329 | 0.1907 |
| Our DFT code | r2scan+rvv10 (spin) | 500 | Mn8Ti4O8Se16 | 19.950 | 31 | −133445.09505 | −0.001 | 0.0017 |
| Our DFT code | r2scan+rvv10 (spin) | 500 | Mn8Ti4O8Se16 | 19.950 | 36 | −133445.09814 | −0.001 | 0.0319 |
